# Local structure and the atoms' vibrations: SrCoCu3O4, polymorph S14

The nominal charges in SrCoCu3O4 are Sr +2, Co +3, Cu +1 and O -2.

Local structure and the atoms' vibrations of polymorph S14: near contacts, from the learned potential's harmonic phonons
| Pair | Contacts in the primitive cell | Mean length (Å) | Static variance (Å²) | Thermal σ² at 20 K (Å²) | At 300 K | Range of lengths (Å) | Range of σ² at 300 K |
| --- | --- | --- | --- | --- | --- | --- | --- |
| Co–O | 20 | 2.075 | 0.0087 | 0.0038 | 0.0077 | 1.947 to 2.270 | 0.0039 to 0.0177 |
| Cu–O | 32 | 1.910 | 0.0062 | 0.0028 | 0.0038 | 1.814 to 2.047 | 0.0025 to 0.0065 |
| Sr–O | 24 | 2.527 | 0.0057 | 0.0041 | 0.0085 | 2.451 to 2.678 | 0.0061 to 0.0149 |
| Sr–Co | 2 | 3.008 | 0.0000 | 0.0024 | 0.0060 | 3.008 to 3.008 | 0.0060 to 0.0060 |

The atoms' vibrations in S14, where β is the reduced partition function ratio for a nominal isotope one unit heavier than the element's mean mass
| Element | Kinetic energy at 300 K (meV) | Mean force constant (N/m) | 1000 ln β per mass unit at 300 K | At 600 K |
| --- | --- | --- | --- | --- |
| O | 52.57 | 192 | 31.38 | 8.39 |
| Co | 41.92 | 153 | 2.03 | 0.52 |
| Cu | 42.35 | 193 | 2.14 | 0.56 |
| Sr | 40.62 | 131 | 0.81 | 0.20 |

Limits and warnings
The motion is harmonic, so the peaks are symmetric. These values have no error bar of their own.
For these phonons DFT's structure of S14 was relaxed afresh in the learned potential, which changed it by 1.1% in volume and up to 0.52 Å in an atom's place. The phonons are those of the result, which can differ from the search's structure too.
The potential has no spins, so magnetic order, its heat capacity and its coupling to the lattice are left out.
For Co in S14 43% of the rms force isn't harmonic at 600 K, so that element's motion is rough from there.
No separate long-range electric term is added to the phonons, so the splitting of longitudinal from transverse optical modes is missing at Γ and rough near it.

Wall time and hardware
The phonons, the pair distributions and the neutron spectra together, in the learned potential, for S14 (36 atoms in the cell): 59 s on one H100 and 20 CPU cores, both shared with up to five other calculations.
